# Phonons of SrHN in DFT: Sr2HSN

Calculated with VASP (r²SCAN+rVV10) and phonopy.

## The displacements

| Run | Atom | Displacement (Å) | Energy above the undisplaced cell (meV) | Restoring force over displacement (eV/Å²) | Electronic steps |
| --- | --- | --- | --- | --- | --- |
| 1 | H 1 | −0.0148 −0.0078 −0.0109 | 6.02 | 29.687 | 9 |
| 2 | H 1 | 0.0148 0.0078 −0.0109 | 0.63 | 2.727 | 9 |
| 3 | H 1 | 0.0000 −0.0200 0.0000 | 0.25 | 1.207 | 8 |
| 4 | N 25 | −0.0148 −0.0078 −0.0109 | 7.48 | 37.028 | 8 |
| 5 | N 25 | 0.0148 0.0078 −0.0109 | 0.80 | 4.858 | 8 |
| 6 | N 25 | 0.0000 −0.0200 0.0000 | 0.85 | 4.185 | 8 |
| 7 | Sr 49 | −0.0148 −0.0078 −0.0109 | 1.43 | 6.452 | 9 |
| 8 | Sr 49 | 0.0148 0.0078 −0.0109 | 1.29 | 6.755 | 8 |
| 9 | Sr 49 | 0.0000 −0.0200 0.0000 | 1.34 | 6.618 | 8 |
| 10 | H 1 | 0.0148 0.0078 0.0109 | 6.56 | 33.116 | 8 |
| 11 | H 1 | −0.0148 −0.0078 0.0109 | 0.55 | 3.064 | 8 |
| 12 | H 1 | 0.0000 0.0200 0.0000 | 0.25 | 1.206 | 8 |
| 13 | N 25 | 0.0148 0.0078 0.0109 | 6.67 | 33.634 | 8 |
| 14 | N 25 | −0.0148 −0.0078 0.0109 | 1.11 | 4.557 | 8 |
| 15 | N 25 | 0.0000 0.0200 0.0000 | 0.85 | 4.190 | 9 |
| 16 | Sr 49 | 0.0148 0.0078 0.0109 | 1.18 | 6.467 | 8 |
| 17 | Sr 49 | −0.0148 −0.0078 0.0109 | 1.44 | 6.756 | 8 |
| 18 | Sr 49 | 0.0000 0.0200 0.0000 | 1.34 | 6.620 | 8 |

## The run that the report quotes

```
DAV:   2    -0.829139485126E+03    0.75221E-01   -0.59490E-01  5910   0.218E+00    0.326E+01
DAV:   3    -0.829146161235E+03   -0.66761E-02   -0.19881E-01  5445   0.105E+00    0.605E+00
DAV:   4    -0.829138489191E+03    0.76720E-02   -0.33396E-02  5895   0.585E-01    0.146E+00
DAV:   5    -0.829138904301E+03   -0.41511E-03   -0.58859E-03  5880   0.209E-01    0.178E-01
DAV:   6    -0.829138746200E+03    0.15810E-03   -0.10361E-03  6585   0.973E-02    0.937E-02
DAV:   7    -0.829138749397E+03   -0.31971E-05   -0.53439E-05  5175   0.200E-02    0.107E-02
DAV:   8    -0.829138751263E+03   -0.18665E-05   -0.38239E-06  4215   0.851E-03
   1 F= -.82913875E+03 E0= -.82913875E+03  d E =-.864391E-14
```

```
  FREE ENERGIE OF THE ION-ELECTRON SYSTEM (eV)
  ---------------------------------------------------
  free  energy   TOTEN  =      -829.13875126 eV

  energy  without entropy=     -829.13875126  energy(sigma->0) =     -829.13875126
 POSITION                                       TOTAL-FORCE (eV/Angst)
 -----------------------------------------------------------------------------------
      0.10094    -10.83462     -7.71508        -0.527722      0.004293     -0.481318
      0.10094     -6.89476     -7.71508        -0.003067     -0.000530      0.001353
      0.10094     -2.95490     -7.71508        -0.002969      0.001827      0.001646
      0.10094    -10.83462     -2.17788        -0.005124     -0.000255      0.000709
      0.10094     -6.89476     -2.17788        -0.003835      0.000119      0.001196
      0.10094     -2.95490     -2.17788        -0.003466      0.000153      0.000865
      3.84626      0.98497     -6.12792        -0.003067     -0.000377      0.002634
      3.84626     -6.89476     -6.12792        -0.003494      0.001011     -0.000264
      3.84626     -2.95490     -6.12792        -0.003616     -0.000245     -0.001185
     -3.64439     -2.95490     -6.12792        -0.004239     -0.000592     -0.001100
     -3.64439    -10.83462     -6.12792        -0.005437      0.000368     -0.001922
     -3.64439     -6.89476     -6.12792        -0.003596      0.000146     -0.001272
     -3.84626    -12.80455     -4.94648         0.003581      0.000265      0.001963
     -3.84626     -8.86469     -4.94648         0.003459     -0.000334      0.001038
     -3.84626     -4.92483     -4.94648         0.004382     -0.000408      0.001087
      3.64439     -8.86469     -4.94648         0.004574      0.000277      0.002379
      3.64439     -4.92483     -4.94648         0.003564      0.000051      0.001369
      3.64439     -0.98497     -4.94648         0.003847     -0.000352      0.001907
     -0.10094     -0.98497     -3.35932         0.003534     -0.000747      0.000361
     -0.10094     -8.86469     -3.35932         0.003444      0.000653     -0.000102
     -0.10094     -4.92483     -3.35932         0.003675      0.000041     -0.001130
     -0.10094     -0.98497     -8.89651         0.000348      0.004527     -0.000900
     -0.10094     -8.86469     -8.89651         0.003401     -0.002073     -0.000607
     -0.10094     -4.92483     -8.89651         0.003387      0.000532     -0.001227
      0.84147    -10.84241     -7.02406         0.603369      0.026822      0.533750
      0.85628     -6.89476     -7.01311         0.015285     -0.004705      0.001641
      0.85628     -2.95490     -7.01311         0.016097     -0.007682      0.002714
      0.85628    -10.83462     -1.47592         0.012911      0.000739     -0.007796
      0.85628     -6.89476     -1.47592         0.011579     -0.000368     -0.000362
      0.85628     -2.95490     -1.47592         0.011529     -0.000341     -0.000344
      4.60161      0.98497     -6.82988         0.003814      0.001946     -0.002757
      4.60161     -6.89476     -6.82988         0.007332     -0.004561     -0.002130
      4.60161     -2.95490     -6.82988         0.011573      0.000564     -0.000846
     -2.88905     -2.95490     -6.82988         0.007514     -0.004569     -0.001775
     -2.88905    -10.83462     -6.82988         0.006113      0.001885      0.000438
     -2.88905     -6.89476     -6.82988         0.011437      0.000547     -0.000981
     -4.60161    -12.80455     -4.24452        -0.011181      0.000666      0.005235
     -4.60161     -8.86469     -4.24452        -0.011452     -0.000415      0.001178
     -4.60161     -4.92483     -4.24452        -0.009420     -0.000500      0.000530
      2.88905     -8.86469     -4.24452        -0.018023     -0.004317     -0.007449
      2.88905     -4.92483     -4.24452        -0.012587     -0.000478     -0.000441
      2.88905     -0.98497     -4.24452        -0.015541      0.004544     -0.004148
     -0.85628     -0.98497     -4.06128        -0.009588      0.001438      0.003729
     -0.85628     -8.86469     -4.06128        -0.007500     -0.002043     -0.001291
     -0.85628     -4.92483     -4.06128        -0.012075     -0.000664      0.000333
     -0.85628     -0.98497     -9.59848        -0.016621     -0.006791     -0.010039
     -0.85628     -8.86469     -9.59848        -0.014685      0.003801     -0.004115
     -0.85628     -4.92483     -9.59848        -0.012902     -0.001323     -0.001077
      2.63845     -8.86469     -7.23324        -0.008170     -0.013019     -0.002770
      2.63845     -4.92483     -7.23324         0.005858      0.002376      0.002205
      2.63845     -0.98497     -7.23324        -0.009925      0.003871     -0.002251
     -4.85221    -12.80455     -7.23324         0.009483      0.001041      0.005408
     -4.85221     -8.86469     -7.23324         0.008190     -0.000476      0.003157
     -4.85221     -4.92483     -7.23324         0.007769     -0.000516      0.005367
     -1.10688     -0.98497     -1.07256         0.009876      0.000333      0.001006
     -1.10688     -8.86469     -1.07256         0.007591      0.000346     -0.000333
     -1.10688     -4.92483     -1.07256         0.008685     -0.000615     -0.002063
     -1.10688     -0.98497     -6.60975         0.008476      0.003730     -0.008779
     -1.10688     -8.86469     -6.60975         0.001397     -0.006311     -0.006734
     -1.10688     -4.92483     -6.60975         0.006611      0.002320     -0.002963
      1.10688    -10.83462    -10.00184        -0.011723     -0.005369      0.013059
      1.10688     -6.89476    -10.00184        -0.007806     -0.000018      0.001725
      1.10688     -2.95490    -10.00184        -0.008448      0.002657      0.004352
      1.10688    -10.83462     -4.46464        -0.019924     -0.005202     -0.030273
      1.10688     -6.89476     -4.46464        -0.007810      0.003656      0.004310
      1.10688     -2.95490     -4.46464        -0.008568     -0.000971      0.000936
     -2.63845     -2.95490     -3.84115        -0.005661     -0.000422     -0.006428
     -2.63845    -10.83462     -3.84115        -0.006296     -0.000087     -0.006004
     -2.63845     -6.89476     -3.84115        -0.007975      0.000344     -0.003369
      4.85221      0.98497     -3.84115        -0.001987      0.001906      0.000457
      4.85221     -6.89476     -3.84115        -0.002557     -0.000551      0.000409
      4.85221     -2.95490     -3.84115        -0.005635     -0.001572     -0.001900
 -----------------------------------------------------------------------------------
    total drift:                               -0.000138      0.000221     -0.000476
```

## Frequencies at the wave vectors that the supercell holds, in THz

(0.000, 0.500, 0.500): 2.20 2.20 2.34 2.34 2.98 2.98 3.14 3.14 4.29 4.29 4.36 4.36 5.86 5.86 7.16 7.16 7.27 7.27 7.74 7.74 11.09 11.09 12.28 12.28 13.54 13.54 19.51 19.51 22.47 22.47 22.74 22.74 98.13 98.13 98.77 98.77

(0.333, 0.500, 0.167): 2.23 2.23 2.83 2.83 3.02 3.02 3.65 3.65 4.41 4.41 5.12 5.12 6.73 6.73 7.28 7.28 8.02 8.02 8.26 8.26 9.86 9.86 11.45 11.45 16.11 16.11 18.71 18.71 22.11 22.11 23.18 23.18 98.26 98.26 98.59 98.59

(0.333, 0.000, −0.333): 2.35 2.48 2.60 2.74 3.33 3.37 3.72 3.74 4.23 4.30 4.35 4.51 5.81 5.90 6.75 7.19 7.41 7.45 8.43 8.67 9.13 9.64 10.45 11.36 16.02 16.13 18.58 18.73 22.76 23.07 23.18 23.63 98.22 98.28 98.49 98.56

Further known sources of error: the phonons' missing dipole–dipole term.
